# A search under pressure: Ba5VSe4N2

DFT here is VASP in r²SCAN+rVV10.

P1 at 15 GPa, as DFT relaxed it:
C2/m; a 7.240, b 10.325, c 14.198, α 90.0, β 100.4, γ 90.0
Ba 4i 0.558 0.000 0.691
Ba 8j 0.332 0.299 0.118
Ba 4h 0.500 0.245 0.500
Ba 4i 0.933 0.000 0.319
V 4i 0.461 0.000 0.075
Se 4i 0.750 0.000 0.498
Se 4i 0.847 0.000 0.893
Se 8j 0.678 0.258 0.308
N 4g 0.500 0.856 0.000
N 4i 0.354 0.000 0.832
Ba has 7 or 8 Se/N at 2.64–3.64 Å; V has 4 Se/N at 1.69–2.36 Å; V–V contacts of 2.31 Å.

VASP's OSZICAR for P1 at 15 GPa, and the stress from its OUTCAR, to which the script adds a correction for the finite basis (the Pulay stress):
       N       E                     dE             d eps       ncg     rms          rms(c)
DAV:   1    -0.494655639502E+03   -0.49466E+03   -0.10717E+01  6048   0.203E+01    0.447E+00
DAV:   2    -0.494506424687E+03    0.14921E+00   -0.29718E+00  6720   0.215E+01    0.410E+00
DAV:   3    -0.494183989828E+03    0.32243E+00   -0.77193E-01  6576   0.144E+01    0.138E+00
DAV:   4    -0.494176760191E+03    0.72296E-02   -0.25162E-01  6512   0.176E+00    0.719E-01
DAV:   5    -0.494178459334E+03   -0.16991E-02   -0.42679E-02  6656   0.163E+00    0.322E-01
DAV:   6    -0.494178740416E+03   -0.28108E-03   -0.40042E-03  6928   0.437E-01    0.121E-01
DAV:   7    -0.494178816729E+03   -0.76313E-04   -0.73323E-04  6976   0.169E-01    0.612E-02
DAV:   8    -0.494178836506E+03   -0.19777E-04   -0.17150E-04  5888   0.907E-02    0.323E-02
DAV:   9    -0.494178837884E+03   -0.13776E-05   -0.26596E-05  4040   0.542E-02
   1 F= -.49417884E+03 E0= -.49417884E+03  d E =-.432650E-14
  in kB     148.11165   148.12294   148.22377     0.00000    -0.00000     0.02897
  external pressure =      148.15 kB  Pullay stress =        0.00 kB

P2 at 15 GPa, as DFT relaxed it:
Pm; a 7.372, b 7.377, c 19.356, α 90.0, β 100.3, γ 90.0
Ba 1a 0.513 0.000 0.010
Ba 1a 0.013 0.000 0.005
Ba 1a 0.107 0.000 0.186
Ba 1a 0.631 0.000 0.209
Ba 1a 0.739 0.000 0.394
Ba 1a 0.341 0.000 0.447
Ba 1a 0.339 0.000 0.629
Ba 1a 0.816 0.000 0.625
Ba 1a 0.927 0.000 0.813
Ba 1a 0.425 0.000 0.815
Ba 1b 0.516 0.500 0.006
Ba 1b 0.018 0.500 0.010
Ba 1b 0.084 0.500 0.204
Ba 1b 0.603 0.500 0.206
Ba 1b 0.782 0.500 0.385
Ba 1b 0.324 0.500 0.438
Ba 1b 0.347 0.500 0.622
Ba 1b 0.832 0.500 0.627
Ba 1b 0.926 0.500 0.816
Ba 1b 0.420 0.500 0.813
V 2c 0.059 0.824 0.327
V 2c 0.046 0.753 0.508
Se 2c 0.804 0.748 0.103
Se 2c 0.317 0.745 0.107
Se 2c 0.378 0.754 0.305
Se 2c 0.657 0.740 0.506
Se 2c 0.720 0.751 0.911
Se 2c 0.632 0.748 0.722
Se 2c 0.127 0.749 0.715
Se 2c 0.220 0.750 0.911
N 2c 0.872 0.746 0.272
N 2c 0.274 0.756 0.537
N 2c 0.037 0.761 0.413
N 1a 0.002 0.000 0.529
N 1b 0.012 0.500 0.523
Ba has 6 to 9 Se/N at 2.50–3.62 Å; V has 3 or 4 Se/N at 1.68–2.52 Å; V–V contacts of 2.59 Å.

VASP's OSZICAR for P2 at 15 GPa, and the stress from its OUTCAR, to which the script adds a correction for the finite basis (the Pulay stress):
       N       E                     dE             d eps       ncg     rms          rms(c)
DAV:   1    -0.986400010294E+03   -0.98640E+03   -0.17123E+01  6760   0.175E+01    0.403E+00
DAV:   2    -0.986352608968E+03    0.47401E-01   -0.24304E+00  7544   0.157E+01    0.398E+00
DAV:   3    -0.986119743194E+03    0.23287E+00   -0.61687E-01  7432   0.919E+00    0.191E+00
DAV:   4    -0.986089599048E+03    0.30144E-01   -0.37288E-01  7432   0.253E+00    0.990E-01
DAV:   5    -0.986097791054E+03   -0.81920E-02   -0.17051E-01  7408   0.303E+00    0.706E-01
DAV:   6    -0.986088562640E+03    0.92284E-02   -0.30521E-02  7592   0.176E+00    0.278E-01
DAV:   7    -0.986089056762E+03   -0.49412E-03   -0.76822E-03  7272   0.358E-01    0.147E-01
DAV:   8    -0.986089254706E+03   -0.19794E-03   -0.10799E-03  7544   0.217E-01    0.455E-02
DAV:   9    -0.986089270377E+03   -0.15671E-04   -0.15153E-04  5616   0.785E-02    0.196E-02
DAV:  10    -0.986089271831E+03   -0.14538E-05   -0.23653E-05  3472   0.470E-02
   1 F= -.98608927E+03 E0= -.98608927E+03  d E =-.215402E-11
  in kB     148.01045   148.06426   148.27805     0.00000     0.00000     0.05674
  external pressure =      148.12 kB  Pullay stress =        0.00 kB

S19 at 15 GPa, as DFT relaxed it:
Cmme; a 5.134, b 39.326, c 5.132, α 90.0, β 90.0, γ 90.0
Ba 8m 0.000 0.345 0.255
Ba 8m 0.500 0.440 0.711
Ba 4g 0.000 0.250 0.251
V 4a 0.250 0.000 0.000
Se 8m 0.500 0.392 0.235
Se 8m 0.000 0.297 0.752
N 8m 0.500 0.024 0.188
Ba has 8 Se/N at 2.84–3.28 Å; V has 4 N at 1.86 Å; V–V contacts of 2.57 Å.

VASP's OSZICAR for S19 at 15 GPa, and the stress from its OUTCAR, to which the script adds a correction for the finite basis (the Pulay stress):
       N       E                     dE             d eps       ncg     rms          rms(c)
DAV:   1     0.284318442337E+04    0.28432E+04   -0.80950E+04 27208   0.174E+03
DAV:   2     0.133576333496E+03   -0.27096E+04   -0.26265E+04 46400   0.855E+02
DAV:   3    -0.476380781787E+03   -0.60996E+03   -0.56554E+03 50616   0.424E+02
DAV:   4    -0.565322151492E+03   -0.88941E+02   -0.86007E+02 51192   0.176E+02
DAV:   5    -0.572505889616E+03   -0.71837E+01   -0.70415E+01 51112   0.622E+01
DAV:   6    -0.573305129948E+03   -0.79924E+00   -0.78313E+00 51056   0.163E+01    0.387E+01
DAV:   7    -0.496037183087E+03    0.77268E+02   -0.63114E+01 45328   0.496E+01    0.202E+01
DAV:   8    -0.494011604292E+03    0.20256E+01   -0.17025E+01 48112   0.188E+01    0.168E+01
DAV:   9    -0.493173927011E+03    0.83768E+00   -0.43295E+00 47920   0.163E+01    0.112E+01
DAV:  10    -0.493208715078E+03   -0.34788E-01   -0.51603E+00 45480   0.916E+00    0.445E+00
DAV:  11    -0.493119538752E+03    0.89176E-01   -0.10740E+00 45728   0.617E+00    0.263E+00
DAV:  12    -0.493129967900E+03   -0.10429E-01   -0.59303E-01 47424   0.290E+00    0.113E+00
DAV:  13    -0.493121022133E+03    0.89458E-02   -0.12942E-01 45584   0.174E+00    0.852E-01
DAV:  14    -0.493120032452E+03    0.98968E-03   -0.27198E-02 43176   0.650E-01    0.775E-01
DAV:  15    -0.493121705293E+03   -0.16728E-02   -0.14938E-02 44920   0.106E+00    0.237E-01
DAV:  16    -0.493120920416E+03    0.78488E-03   -0.35202E-03 47456   0.522E-01    0.154E-01
DAV:  17    -0.493120760887E+03    0.15953E-03   -0.39805E-03 45488   0.243E-01    0.788E-02
DAV:  18    -0.493120792275E+03   -0.31388E-04   -0.62593E-04 45248   0.132E-01    0.607E-02
DAV:  19    -0.493120791982E+03    0.29322E-06   -0.30650E-05 30344   0.492E-02
   1 F= -.49312079E+03 E0= -.49311166E+03  d E =-.182555E-01  mag=     1.8596
  in kB     146.29725   149.11615   147.19202     0.00000     0.00000     0.05044
  external pressure =      147.54 kB  Pullay stress =        0.00 kB

S1 at 15 GPa, as DFT relaxed it:
P21; a 6.543, b 5.430, c 15.205, α 90.0, β 101.2, γ 90.0
Ba 2a 0.935 0.479 0.844
Ba 2a 0.301 0.979 0.951
Ba 2a 0.289 0.478 0.435
Ba 2a 0.449 0.480 0.235
Ba 2a 0.795 0.980 0.346
V 2a 0.179 0.978 0.506
Se 2a 0.957 0.479 0.249
Se 2a 0.318 0.978 0.358
Se 2a 0.186 0.479 0.042
Se 2a 0.558 0.980 0.147
N 2a 0.350 0.973 0.604
N 2a 0.999 0.729 0.499
Ba has 6 to 9 Se/N at 2.54–3.51 Å; V has 4 Se/N at 1.68–2.59 Å.

VASP's OSZICAR for S1 at 15 GPa, and the stress from its OUTCAR, to which the script adds a correction for the finite basis (the Pulay stress):
       N       E                     dE             d eps       ncg     rms          rms(c)
DAV:   1     0.289626208351E+04    0.28963E+04   -0.80777E+04  9560   0.176E+03
DAV:   2     0.161677980096E+03   -0.27346E+04   -0.26542E+04 16496   0.868E+02
DAV:   3    -0.471437749106E+03   -0.63312E+03   -0.58860E+03 17984   0.435E+02
DAV:   4    -0.567332405603E+03   -0.95895E+02   -0.92706E+02 18144   0.185E+02
DAV:   5    -0.575398284009E+03   -0.80659E+01   -0.79073E+01 18096   0.668E+01
DAV:   6    -0.576324874709E+03   -0.92659E+00   -0.90698E+00 18104   0.177E+01    0.400E+01
DAV:   7    -0.496978940086E+03    0.79346E+02   -0.68592E+01 16824   0.559E+01    0.211E+01
DAV:   8    -0.494559541065E+03    0.24194E+01   -0.25369E+01 16888   0.233E+01    0.173E+01
DAV:   9    -0.494064047402E+03    0.49549E+00   -0.44379E+00 17272   0.213E+01    0.127E+01
DAV:  10    -0.493783466295E+03    0.28058E+00   -0.46683E+00 16152   0.914E+00    0.513E+00
DAV:  11    -0.493877048232E+03   -0.93582E-01   -0.11559E+00 16360   0.584E+00    0.326E+00
DAV:  12    -0.493811599541E+03    0.65449E-01   -0.43430E-01 17576   0.360E+00    0.134E+00
DAV:  13    -0.493815404938E+03   -0.38054E-02   -0.81520E-02 16288   0.179E+00    0.820E-01
DAV:  14    -0.493806546134E+03    0.88588E-02   -0.63993E-02 16432   0.124E+00    0.379E-01
DAV:  15    -0.493806725866E+03   -0.17973E-03   -0.18137E-02 16088   0.681E-01    0.288E-01
DAV:  16    -0.493807262612E+03   -0.53675E-03   -0.69402E-03 17648   0.392E-01    0.223E-01
DAV:  17    -0.493806898659E+03    0.36395E-03   -0.12181E-03 16184   0.225E-01    0.196E-01
DAV:  18    -0.493806870499E+03    0.28159E-04   -0.17886E-03 16648   0.196E-01    0.716E-02
DAV:  19    -0.493806832217E+03    0.38282E-04   -0.32152E-04 15440   0.116E-01    0.439E-02
DAV:  20    -0.493806825091E+03    0.71260E-05   -0.13632E-04 14480   0.564E-02    0.256E-02
DAV:  21    -0.493806824299E+03    0.79241E-06   -0.15947E-05  8960   0.312E-02
   1 F= -.49380682E+03 E0= -.49380676E+03  d E =-.132638E-03  mag=     1.9983
  in kB     140.31208   147.98821   148.39785     0.00000     0.00000     0.77409
  external pressure =      145.57 kB  Pullay stress =        0.00 kB

BaSe at 15 GPa, as DFT relaxed it:
Pm-3m; a 3.689, b 3.689, c 3.689, α 90.0, β 90.0, γ 90.0
Ba 1b 0.500 0.500 0.500
Se 1a 0.000 0.000 0.000
Ba has 8 Se at 3.19 Å.

VASP's OSZICAR for BaSe at 15 GPa, and the stress from its OUTCAR, to which the script adds a correction for the finite basis (the Pulay stress):
       N       E                     dE             d eps       ncg     rms          rms(c)
DAV:   1    -0.455574913941E+02   -0.45557E+02   -0.80429E-01  1744   0.322E+00    0.839E-01
DAV:   2    -0.455381877698E+02    0.19304E-01   -0.38921E-02  1904   0.756E-01    0.422E-01
DAV:   3    -0.455355782687E+02    0.26095E-02   -0.16887E-02  2016   0.413E-01    0.114E-01
DAV:   4    -0.455357360387E+02   -0.15777E-03   -0.15944E-03  1504   0.151E-01    0.517E-02
DAV:   5    -0.455357444536E+02   -0.84148E-05   -0.17830E-04  1872   0.507E-02    0.171E-02
DAV:   6    -0.455357424520E+02    0.20015E-05   -0.22192E-05  1808   0.192E-02    0.654E-03
DAV:   7    -0.455357424607E+02   -0.87060E-08   -0.18912E-06  1552   0.575E-03
   1 F= -.45535742E+02 E0= -.45535742E+02  d E =-.120609E-22
  in kB     148.27085   148.27085   148.27085     0.00000     0.00000    -0.00000
  external pressure =      148.27 kB  Pullay stress =        0.00 kB

VN at 15 GPa, as DFT relaxed it:
P-6m2; a 2.685, b 2.685, c 2.603, α 90.0, β 90.0, γ 120.0
V 1c 0.333 0.667 0.000
N 1f 0.667 0.333 0.500
V has 6 N at 2.02 Å; V–V contacts of 2.60–2.68 Å.

VASP's OSZICAR for VN at 15 GPa, and the stress from its OUTCAR, to which the script adds a correction for the finite basis (the Pulay stress):
       N       E                     dE             d eps       ncg     rms          rms(c)
DAV:   1    -0.276990006410E+02   -0.27699E+02   -0.47803E-01 11976   0.154E+01    0.179E+00
DAV:   2    -0.276605670117E+02    0.38434E-01   -0.16728E-01 13984   0.132E+01    0.112E+00
DAV:   3    -0.276397120844E+02    0.20855E-01   -0.26251E-02 14856   0.481E+00    0.199E-01
DAV:   4    -0.276402117182E+02   -0.49963E-03   -0.10080E-03 13032   0.323E-01    0.538E-02
DAV:   5    -0.276402299481E+02   -0.18230E-04   -0.29882E-05 13776   0.755E-02    0.262E-02
DAV:   6    -0.276402343571E+02   -0.44090E-05   -0.80486E-06 13512   0.382E-02    0.581E-03
DAV:   7    -0.276402345365E+02   -0.17943E-06   -0.24225E-07  7824   0.114E-02
   1 F= -.27640235E+02 E0= -.27639744E+02  d E =-.980443E-03
  in kB     126.29245   126.29245   129.07747     0.00000     0.00000     0.00000
  external pressure =      127.22 kB  Pullay stress =        0.00 kB

Ba2VN3 at 15 GPa, as DFT relaxed it:
C2/c; a 5.578, b 10.934, c 12.469, α 90.0, β 91.5, γ 90.0
Ba 8f 0.770 0.196 0.649
Ba 8f 0.249 0.117 0.427
V 8f 0.239 0.494 0.832
N 8f 0.733 0.412 0.549
N 8f 0.702 0.148 0.861
N 4e 0.500 0.078 0.250
N 4e 0.500 0.471 0.750
Ba has 7 N at 2.68–3.05 Å; V has 4 N at 1.74–1.83 Å.

VASP's OSZICAR for Ba2VN3 at 15 GPa, and the stress from its OUTCAR, to which the script adds a correction for the finite basis (the Pulay stress):
       N       E                     dE             d eps       ncg     rms          rms(c)
DAV:   1    -0.421207404854E+03   -0.42121E+03   -0.11226E+01  9792   0.321E+01    0.751E+00
DAV:   2    -0.421130921353E+03    0.76484E-01   -0.73972E+00 10056   0.438E+01    0.804E+00
DAV:   3    -0.420067986783E+03    0.10629E+01   -0.20052E+00  9360   0.295E+01    0.136E+00
DAV:   4    -0.420108016234E+03   -0.40029E-01   -0.39497E-01 10608   0.405E+00    0.107E+00
DAV:   5    -0.420104259006E+03    0.37572E-02   -0.48055E-02 10576   0.236E+00    0.579E-01
DAV:   6    -0.420104613587E+03   -0.35458E-03   -0.84739E-03 10504   0.803E-01    0.161E-01
DAV:   7    -0.420104737016E+03   -0.12343E-03   -0.18488E-03 10656   0.335E-01    0.146E-01
DAV:   8    -0.420104722821E+03    0.14195E-04   -0.45224E-04  9816   0.183E-01    0.998E-02
DAV:   9    -0.420104697466E+03    0.25356E-04   -0.10874E-04  7840   0.101E-01    0.473E-02
DAV:  10    -0.420104693891E+03    0.35746E-05   -0.63331E-05  7592   0.689E-02
   1 F= -.42010469E+03 E0= -.42010469E+03  d E =-.133860E-46
  in kB     145.19770   145.40125   145.11689     0.00000    -0.00000     0.08021
  external pressure =      145.24 kB  Pullay stress =        0.00 kB
